# More states and competing phases in DFT: CaSm5Po4P3

DFT here is VASP in r²SCAN+rVV10.

S237, as DFT relaxed it:
P1; a 7.460, b 10.529, c 15.699, α 77.2, β 85.3, γ 89.2
Ca 0.016 0.540 0.881
Ca 0.337 0.216 0.887
Ca 0.179 0.904 0.755
Sm 0.542 0.581 0.748
Sm 0.167 0.832 0.003
Sm 0.632 0.786 0.146
Sm 0.042 0.620 0.617
Sm 0.600 0.678 0.455
Sm 0.887 0.267 0.749
Sm 0.490 0.500 0.006
Sm 0.976 0.453 0.145
Sm 0.402 0.327 0.605
Sm 0.904 0.355 0.458
Sm 0.691 0.861 0.886
Sm 0.825 0.166 0.006
Sm 0.304 0.120 0.143
Sm 0.744 0.952 0.604
Sm 0.778 0.065 0.314
Po 0.774 0.565 0.302
Po 0.975 0.938 0.165
Po 0.949 0.847 0.451
Po 0.124 0.237 0.307
Po 0.078 0.134 0.597
Po 0.298 0.614 0.165
Po 0.536 0.088 0.743
Po 0.247 0.525 0.449
Po 0.435 0.898 0.306
Po 0.626 0.287 0.166
Po 0.383 0.807 0.596
Po 0.565 0.179 0.459
P 0.858 0.749 0.742
P 0.826 0.663 0.018
P 0.206 0.424 0.741
P 0.729 0.469 0.601
P 0.156 0.328 0.021
P 0.002 0.041 0.881
P 0.682 0.375 0.879
P 0.492 0.993 0.017
P 0.360 0.707 0.879
Ca has 6 Po/P at 2.87–3.29 Å; Sm has 6 Po/P at 2.82–3.30 Å.

The relaxation of S237 on the coarser k-mesh, printed by the script:
step    energy/eV  volume/Å³  force/(eV/Å)  pressure/GPa  cycles
   1  -1319.14623   1090.519        1.5092         8.092      12
   2   -1319.3325   1112.457        1.3971         7.031      10
   3  -1320.22004   1126.761        1.3932         5.803      12
   4  -1321.37411   1150.772        1.1118         3.936      11
   5  -1321.87206   1159.432        0.8514         2.968      11
   6  -1322.50686   1172.172          0.64         1.677      12
   7  -1322.70382   1183.866        0.3955         0.991      10
   8  -1322.78772    1191.29        0.4891          0.51      11
   9  -1322.73522   1199.123        0.4515         0.021      10
  10  -1322.67064   1203.161        0.6211        -0.228      11
  11  -1322.76261   1207.842        0.5294        -0.257      11
  12  -1322.81337   1199.195        0.4776         0.035      11
  13  -1322.76968   1199.808        0.4736         -0.11      10
  14  -1322.75603   1200.325        0.5878         0.026      10
  15  -1322.73365   1202.908        0.4604        -0.053      11
  16   -1322.7724   1198.271        0.3795         0.049      12
  17  -1322.80707   1199.499          0.34         0.008      10
  18  -1322.82969    1200.71        0.4546         0.006      10
  19  -1322.83163    1198.97        0.2546         0.021      10
  20  -1322.83085   1199.861        0.3461         0.008      11
  21  -1322.83163    1198.97         0.255         -0.02       9
  22  -1322.60033   1175.131        0.6661         1.072      10
  23  -1322.73239   1200.992        0.4796          0.02      11
  24  -1322.76265   1202.333        0.6043        -0.106      10
  25    -1322.798   1199.389        0.4103             0      10
  26  -1322.73483   1198.164        0.6084         0.069      11
  27    -1322.686   1197.808        1.0011         0.143      10
  28  -1322.70006   1201.783         0.618        -0.073      11
  29  -1322.72455   1200.884        0.7296        -0.053      11
  30  -1322.84242   1197.409        0.3583         0.107      10
  31  -1322.74256   1194.543         0.576         0.173      10
  32  -1322.80673   1204.479        0.3562        -0.178      11
  33  -1322.72214   1199.858        0.5994         0.022      11
  34  -1322.82328   1198.816        0.3525         0.005      10
  35  -1322.75869   1194.136        0.5129         0.228      10
  36  -1322.75465   1206.775        0.5037        -0.295      11
  37  -1322.84346   1199.494        0.2546        -0.032      11
  38  -1322.84549    1195.79         0.341         0.148      11
  39  -1322.84339   1196.904        0.3609         0.104      10
  40  -1322.80959   1204.766        0.3822        -0.203      10
  41  -1322.81479   1199.244        0.4084        -0.033      10
  42   -1322.8023   1197.875        0.5011         0.176      10
  43  -1322.77893   1201.541        0.3925        -0.162      11
  44  -1322.79887   1204.707        0.5425        -0.222      10
  45  -1322.79263   1198.462        0.4405         0.101      10
  46  -1322.86086   1198.927        0.2711         0.035      10
  47  -1322.85637   1201.408        0.3237        -0.128      11
  48  -1322.86156   1198.694        0.2092         0.049      11
  49  -1322.86746    1197.55        0.2114         0.094      11
  50  -1322.86747    1197.55        0.2095         0.077       9
  51  -1322.60572   1173.746         0.719         1.178      10
  52   -1322.8143   1199.106        0.3924          0.04      12
  53   -1322.7612   1200.534        0.6533        -0.081      11
  54  -1322.76902   1198.159        0.5986         0.039      11
  55  -1322.81736   1204.155        0.4449        -0.211      11
  56  -1322.68302   1197.293         0.613         0.106      11
  57  -1322.72684   1197.255        0.8176         0.112      12
  58   -1322.8222   1200.963        0.3095        -0.091      11
  59  -1322.72529   1198.277        0.6245         0.097      11
  60  -1322.80836   1199.608        0.4345         -0.02      10
  61  -1322.78527   1201.702        0.4378        -0.128      10
  62  -1322.80102   1200.599        0.4232         0.001      10
  63  -1322.84367    1198.17        0.2549         0.027      10
  64  -1322.81804   1200.094        0.3025        -0.046      11
  65  -1322.80191     1199.4        0.3272         0.081      10
  66  -1322.83481   1202.372        0.3502        -0.201      10
  67  -1322.85069   1197.119        0.2399         0.106      10
  68  -1322.77579   1200.409        0.5903         0.022      11
  69  -1322.77761   1200.716        0.5083        -0.122      11
  70  -1322.84375     1201.3         0.303        -0.093      12
  71  -1322.79044   1196.335        0.4134         0.139      10
  72  -1322.86744   1200.247        0.2246        -0.043      10
  73  -1322.87371   1198.132        0.2049         0.032      11
  74  -1322.85821    1202.57        0.2899        -0.094      11
  75  -1322.85982   1195.889        0.2636         0.102      11
  76  -1322.87442   1200.362        0.2073         0.011      11
  77  -1322.87129   1199.695        0.2048        -0.028      11
  78  -1322.87614   1197.351        0.2238          0.06      10
  79  -1322.88622   1198.518        0.1083         0.011      11
  80  -1322.88819   1199.819        0.1089         0.011      11
  81  -1322.89028   1198.492        0.0908         0.069      11
  82  -1322.88802   1200.085        0.1115         -0.05      11
  83  -1322.89123   1198.297         0.113         0.047      12
  84  -1322.89005   1199.808        0.1128        -0.024      11
  85  -1322.89259   1199.773          0.07         0.015      10
  86  -1322.89273   1199.335        0.0739        -0.006      13
  87  -1322.89392   1198.108        0.0352         0.024      11

VASP's OSZICAR for S237, on the final 5×4×2 k-mesh:
       N       E                     dE             d eps       ncg     rms          rms(c)
DAV:   1    -0.132285295531E+04   -0.13229E+04   -0.10902E+01 15576   0.130E+01    0.275E+00
DAV:   2    -0.132288701709E+04   -0.34062E-01   -0.10930E+00 20736   0.432E+00    0.303E+00
DAV:   3    -0.132289376676E+04   -0.67497E-02   -0.11007E-01 20676   0.125E+00    0.279E+00
DAV:   4    -0.132289296649E+04    0.80027E-03   -0.50932E-02 19968   0.669E-01    0.588E-01
DAV:   5    -0.132289418845E+04   -0.12220E-02   -0.17328E-02 19428   0.434E-01    0.329E-01
DAV:   6    -0.132289390105E+04    0.28740E-03   -0.24340E-03 18768   0.194E-01    0.191E-01
DAV:   7    -0.132289387464E+04    0.26405E-04   -0.43935E-04 19272   0.702E-02    0.790E-02
DAV:   8    -0.132289390159E+04   -0.26948E-04   -0.55784E-05 13140   0.331E-02    0.259E-02
DAV:   9    -0.132289389750E+04    0.40867E-05   -0.94161E-06  9240   0.201E-02
   1 F= -.13228939E+04 E0= -.13228906E+04  d E =-.660535E-02

S238, as DFT relaxed it:
P1; a 7.470, b 10.556, c 15.889, α 103.0, β 94.2, γ 90.2
Ca 0.984 0.458 0.879
Ca 0.664 0.769 0.881
Ca 0.822 0.081 0.749
Sm 0.467 0.414 0.756
Sm 0.849 0.186 0.007
Sm 0.390 0.255 0.158
Sm 0.936 0.369 0.618
Sm 0.412 0.311 0.445
Sm 0.107 0.748 0.755
Sm 0.513 0.496 0.008
Sm 0.996 0.533 0.148
Sm 0.651 0.703 0.606
Sm 0.077 0.677 0.465
Sm 0.298 0.148 0.881
Sm 0.151 0.819 0.006
Sm 0.713 0.869 0.153
Sm 0.233 0.034 0.605
Sm 0.226 0.936 0.310
Po 0.217 0.447 0.310
Po 0.037 0.062 0.162
Po 0.283 0.534 0.600
Po 0.056 0.150 0.453
Po 0.873 0.762 0.308
Po 0.466 0.914 0.745
Po 0.761 0.478 0.454
Po 0.575 0.106 0.300
Po 0.506 0.005 0.017
Po 0.363 0.710 0.163
Po 0.603 0.187 0.596
Po 0.436 0.828 0.459
P 0.136 0.249 0.741
P 0.177 0.341 0.020
P 0.795 0.575 0.740
P 0.960 0.854 0.613
P 0.839 0.668 0.022
P 0.998 0.960 0.884
P 0.696 0.377 0.129
P 0.316 0.622 0.879
P 0.643 0.289 0.876
Ca has 6 Po/P at 2.91–3.24 Å; Sm has 6 Po/P at 2.74–3.34 Å.

The relaxation of S238 on the coarser k-mesh, printed by the script:
step    energy/eV  volume/Å³  force/(eV/Å)  pressure/GPa  cycles
   1  -1318.43374    1094.17        1.1538          8.23      12
   2  -1318.86584   1115.473        1.5238         7.158      11
   3  -1319.91567   1135.406        1.2121         5.645      11
   4  -1320.63379   1154.191        0.8736          4.11      11
   5  -1321.16695   1167.945        0.9176         3.015      11
   6  -1321.70024   1185.859        0.5197         1.711      11
   7   -1321.8772   1203.375        0.3982         0.811      11
   8  -1321.96291   1214.025        0.4437         0.315      11
   9  -1321.94697   1223.289        0.3926        -0.225      11
  10  -1321.93104   1220.877        0.4611        -0.039      11
  11  -1321.89985   1220.042        0.4459        -0.067      10
  12  -1321.89067    1223.37        0.5166        -0.212      11
  13  -1321.85857   1219.596        0.7172        -0.037      11
  14  -1321.88966   1219.483        0.6685        -0.117      11
  15  -1321.95558   1223.295        0.4286        -0.123      10
  16  -1321.87788   1220.112        0.5343        -0.117      10
  17   -1321.8872    1222.98        0.5549        -0.174      11
  18   -1321.9589   1214.025        0.4445         0.305      12
  19  -1321.82915   1238.443        0.4835        -0.547      13
  20  -1321.94455    1215.63        0.4763         0.169      10
  21  -1321.85028   1216.868        0.8119         0.063      10
  22  -1321.84297   1221.961        0.6964        -0.048      10
  23   -1321.8211   1220.579        0.6143        -0.117      11
  24  -1321.92453   1221.041        0.4281        -0.065      10
  25  -1321.88134   1221.606        0.4131        -0.104      11
  26  -1321.89795   1218.727        0.4518         0.023      11
  27  -1321.86804   1218.917        0.5292        -0.054      10
  28  -1321.93823   1223.278        0.4035        -0.206      11
  29  -1321.85272   1222.209        0.8228        -0.127      11
  30  -1321.89489   1217.412        0.5536        -0.015      11
  31  -1321.94098    1221.24        0.4527        -0.079      11
  32  -1321.92769   1223.397        0.4855        -0.182      11
  33  -1321.92419   1214.767        0.3726         0.057      11
  34  -1321.94621   1221.596        0.3448        -0.036      11
  35  -1321.95816   1222.628         0.482        -0.279      10
  36  -1321.98096   1219.661        0.3628        -0.064      11
  37  -1321.94682   1215.802        0.4087         0.263      11
  38  -1321.94212   1219.181         0.418        -0.043      11
  39  -1321.97757   1219.684        0.3371          0.04      10
  40  -1321.98069   1214.081        0.3322         0.202      10
  41   -1322.0026   1222.216        0.2217        -0.122      11
  42  -1322.01934   1216.494        0.1982         0.093      10
  43  -1322.00762   1215.701         0.224          0.19       9
  44  -1322.02343   1221.399        0.2053        -0.127      10
  45  -1322.03041   1218.973         0.145          0.02      10
  46  -1322.03226   1216.851        0.0982         0.102      11
  47  -1322.03386   1219.005        0.0855        -0.001      11
  48  -1322.03567   1219.524        0.0419        -0.044      12
  49  -1322.03572   1217.342         0.037         0.068      13

VASP's OSZICAR for S238, on the final 5×4×2 k-mesh:
       N       E                     dE             d eps       ncg     rms          rms(c)
DAV:   1    -0.132199662912E+04   -0.13220E+04   -0.10988E+01 15588   0.130E+01    0.274E+00
DAV:   2    -0.132205131985E+04   -0.54691E-01   -0.11085E+00 20832   0.403E+00    0.312E+00
DAV:   3    -0.132205456922E+04   -0.32494E-02   -0.76824E-02 21204   0.104E+00    0.304E+00
DAV:   4    -0.132205003602E+04    0.45332E-02   -0.18670E-02 19104   0.466E-01    0.180E+00
DAV:   5    -0.132204478177E+04    0.52543E-02   -0.82306E-02 18720   0.706E-01    0.100E+00
DAV:   6    -0.132204407477E+04    0.70700E-03   -0.24603E-02 19080   0.437E-01    0.410E-01
DAV:   7    -0.132204417948E+04   -0.10471E-03   -0.17018E-03 19368   0.107E-01    0.338E-01
DAV:   8    -0.132204412694E+04    0.52536E-04   -0.39377E-04 17268   0.819E-02    0.153E-01
DAV:   9    -0.132204412006E+04    0.68819E-05   -0.38395E-04 17412   0.569E-02    0.477E-02
DAV:  10    -0.132204410224E+04    0.17824E-04   -0.13861E-04 12912   0.408E-02    0.206E-02
DAV:  11    -0.132204409753E+04    0.47104E-05   -0.78725E-06  9240   0.169E-02
   1 F= -.13220441E+04 E0= -.13220438E+04  d E =-.580076E-03

S240, as DFT relaxed it:
P1; a 4.286, b 4.288, c 25.561, α 85.4, β 85.3, γ 60.2
Ca 0.144 0.144 0.071
Sm 0.381 0.384 0.364
Sm 0.574 0.571 0.779
Sm 0.852 0.849 0.949
Sm 0.438 0.438 0.193
Sm 0.621 0.626 0.641
Po 0.214 0.210 0.863
Po 0.075 0.077 0.278
Po 0.691 0.696 0.435
Po 0.311 0.312 0.569
P 0.789 0.789 0.139
P 0.500 0.498 0.002
P 0.928 0.925 0.720
Ca has 6 P at 3.01–3.04 Å; Sm has 6 Po/P at 2.82–3.31 Å.

The relaxation of S240 on the coarser k-mesh, printed by the script:
step    energy/eV  volume/Å³  force/(eV/Å)  pressure/GPa  cycles
   1  -1745.38353   1462.832        6.1229         8.408      15
   2  -1746.00536   1492.279        6.0007         7.104      12
   3  -1747.47491   1510.463         5.764         6.006      14
   4  -1749.64688   1523.982        5.0631         4.931      14
   5   -1751.2509   1536.653        4.4878         4.147      14
   6  -1752.78886   1559.312        4.1602         3.153      14
   7  -1754.71636    1577.18        3.3063         2.366      13
   8  -1756.36506   1591.257        2.7629         1.807      15
   9  -1757.41057   1596.888        2.2893         1.466      14
  10  -1758.63211   1620.898         1.503         0.533      14
  11  -1759.03832   1635.238        1.0241        -0.046      15
  12  -1759.32155   1630.497        0.7173        -0.067      13
  13  -1759.44594   1630.609        0.5434        -0.066      13
  14  -1759.56203   1629.549        0.2907        -0.048      14
  15  -1759.58081   1629.784        0.3531        -0.002      14
  16   -1759.6017   1627.572        0.4467         0.193      13
  17  -1759.64212   1625.848        0.3053         0.167      13
  18  -1759.57061   1632.762        0.5362        -0.137      12
  19  -1759.61574   1628.508        0.4083         0.019      12
  20  -1759.58362   1630.881        0.5918        -0.051      12
  21   -1759.6505   1628.224        0.3852        -0.113      12
  22  -1759.67634   1627.719        0.2242        -0.034      13
  23  -1759.67506   1626.035        0.2724         0.092      12
  24  -1759.68262   1625.565        0.2706         0.077      12
  25  -1759.69592   1626.327        0.2253        -0.009      12
  26  -1759.68223   1627.874        0.3349        -0.023      11
  27  -1759.69596   1626.327        0.2244        -0.021      18
  28  -1759.54041   1602.255        0.4047         0.816      15
  29  -1759.52129   1622.651        0.6689         0.252      11
  30  -1759.53749    1630.67        0.7427        -0.145      13
  31  -1759.50199   1627.656        0.7807         0.074      13
  32  -1759.53886    1631.28        0.6046        -0.185      13
  33  -1759.56972   1619.309        0.5915         0.301      12
  34  -1759.64926   1625.402        0.4148         0.053      12
  35  -1759.63457   1631.239        0.3835        -0.168      12
  36  -1759.64899   1623.672        0.4583         0.088      13
  37  -1759.55891   1627.744        0.6008         0.066      11
  38  -1759.62337   1625.156        0.5282         0.054      12
  39   -1759.6374    1625.35        0.4887         0.007      13
  40  -1759.61559    1631.45         0.456        -0.169      13
  41   -1759.6739   1622.081        0.3687         0.174      12
  42  -1759.70318     1626.3        0.2985         0.039      13
  43   -1759.6585   1629.932        0.4102         -0.21      13
  44  -1759.61392    1621.54        0.5295         0.262      11
  45  -1759.70063   1626.704         0.246        -0.077      12
  46  -1759.71244   1625.965        0.2524         -0.02      13
  47  -1759.70335   1625.577        0.2658         0.062      13
  48  -1759.71295   1625.238        0.2618         0.022      13
  49  -1759.70404   1627.167        0.3265        -0.014      13
  50  -1759.72165   1624.472        0.1834         0.031      13
  51  -1759.72583   1627.162        0.1846        -0.004      12
  52  -1759.72136   1626.892        0.2109        -0.025      14
  53  -1759.72739   1624.426        0.1641         0.026      12
  54  -1759.73418   1625.544        0.1153        -0.003      13
  55  -1759.73434   1626.441        0.0939        -0.009      13
  56  -1759.73648   1625.085        0.0815         0.078      14
  57  -1759.73641   1627.507         0.068        -0.049      14
  58  -1759.73656   1625.085        0.0819         0.022      26
  59   -1759.5382    1648.88         0.586         -0.87      14
  60  -1759.64655   1620.268        0.4721         0.186      13
  61   -1759.7096   1625.258        0.3216         0.043      12
  62  -1759.73025    1623.69        0.1443         0.091      13
  63  -1759.70764    1623.86        0.2448         0.062      13
  64  -1759.73072   1625.713        0.1582         0.005      14
  65  -1759.72124   1621.149        0.1787         0.147      14
  66  -1759.71922    1626.25        0.1865         0.027      12
  67  -1759.73008   1622.967        0.1258         0.099      13
  68   -1759.7351   1625.451        0.0879        -0.003      13
  69  -1759.72863    1623.16        0.1414         0.096      14
  70  -1759.73498   1623.434        0.0804         0.083      14
  71  -1759.73211   1624.922        0.1434         0.015      13
  72  -1759.73471   1624.337        0.0954         0.028      14
  73  -1759.73295   1622.932        0.1063         0.094      13
  74   -1759.7309   1623.435        0.1129         0.075      13
  75  -1759.73699   1624.848        0.0574         0.021      13
  76  -1759.73426   1622.987         0.077         0.073      14
  77  -1759.73565   1624.089        0.0874         0.049      13
  78  -1759.73485   1624.104        0.1021         0.062      15
  79  -1759.73673   1623.943        0.0542          0.04      14
  80  -1759.73749   1623.928        0.0349         0.057      15

VASP's OSZICAR for S240, on the final 3×3×1 k-mesh:
       N       E                     dE             d eps       ncg     rms          rms(c)
DAV:   1    -0.176058729724E+04   -0.17606E+04   -0.17607E+01  4935   0.129E+01    0.389E+00
DAV:   2    -0.175992069734E+04    0.66660E+00   -0.31957E+00  5940   0.562E+00    0.291E+00
DAV:   3    -0.175999293965E+04   -0.72242E-01   -0.13092E+00  6165   0.218E+00    0.265E+00
DAV:   4    -0.175999528069E+04   -0.23410E-02   -0.22512E-01  5940   0.139E+00    0.156E+00
DAV:   5    -0.175999511080E+04    0.16989E-03   -0.10110E-01  5880   0.830E-01    0.667E-01
DAV:   6    -0.175999118845E+04    0.39223E-02   -0.32403E-02  5880   0.585E-01    0.227E-01
DAV:   7    -0.175999140842E+04   -0.21997E-03   -0.55239E-03  6030   0.186E-01    0.171E-01
DAV:   8    -0.175999142666E+04   -0.18240E-04   -0.32601E-04  4725   0.638E-02    0.113E-01
DAV:   9    -0.175999128272E+04    0.14395E-03   -0.38421E-04  5505   0.669E-02    0.494E-02
DAV:  10    -0.175999126236E+04    0.20352E-04   -0.16081E-04  3930   0.263E-02    0.308E-02
DAV:  11    -0.175999125106E+04    0.11303E-04   -0.12233E-05  2775   0.211E-02
   1 F= -.17599913E+04 E0= -.17599912E+04  d E =-.356208E-04

S242, as DFT relaxed it:
P1; a 7.490, b 14.226, c 15.841, α 101.5, β 95.3, γ 98.9
Ca 0.052 0.413 0.114
Ca 0.308 0.147 0.114
Ca 0.556 0.904 0.121
Ca 0.810 0.659 0.122
Sm 0.347 0.685 0.245
Sm 0.274 0.626 0.993
Sm 0.496 0.841 0.861
Sm 0.631 0.965 0.383
Sm 0.917 0.273 0.563
Sm 0.622 0.447 0.242
Sm 0.516 0.372 0.991
Sm 0.734 0.594 0.863
Sm 0.883 0.719 0.393
Sm 0.163 0.017 0.566
Sm 0.807 0.179 0.242
Sm 0.777 0.126 0.991
Sm 0.982 0.345 0.860
Sm 0.119 0.492 0.402
Sm 0.403 0.758 0.556
Sm 0.166 0.562 0.671
Sm 0.024 0.877 0.994
Sm 0.240 0.091 0.862
Sm 0.392 0.212 0.395
Sm 0.081 0.934 0.242
Po 0.079 0.180 0.705
Po 0.099 0.719 0.837
Po 0.002 0.105 0.404
Po 0.549 0.128 0.549
Po 0.333 0.927 0.704
Po 0.217 0.315 0.258
Po 0.353 0.463 0.834
Po 0.254 0.856 0.402
Po 0.790 0.881 0.546
Po 0.581 0.674 0.700
Po 0.604 0.214 0.837
Po 0.515 0.596 0.404
Po 0.801 0.428 0.698
Po 0.857 0.963 0.837
Po 0.748 0.355 0.402
Po 0.300 0.389 0.547
P 0.975 0.568 0.260
P 0.646 0.747 0.985
P 0.433 0.534 0.120
P 0.896 0.500 0.983
P 0.680 0.282 0.120
P 0.465 0.063 0.261
P 0.146 0.248 0.982
P 0.928 0.032 0.122
P 0.066 0.641 0.531
P 0.723 0.814 0.261
P 0.395 0.994 0.983
P 0.183 0.782 0.122
Ca has 6 Po/P at 2.88–3.16 Å; Sm has 6 Po/P at 2.73–3.47 Å.

The relaxation of S242 on the coarser k-mesh, printed by the script:
step    energy/eV  volume/Å³  force/(eV/Å)  pressure/GPa  cycles
   1  -1757.05903    1466.43        1.4178         7.664      10
   2  -1757.59184   1491.999        1.3814         6.649      12
   3  -1758.97001   1518.421        1.1653         5.205      12
   4   -1759.6345   1531.162        1.0999         4.421      13
   5  -1760.58093   1546.349        0.7825         3.455      10
   6  -1761.16123   1567.122        0.6377         2.471      11
   7  -1761.54747   1588.923        0.4676         1.435      12
   8  -1761.73488   1610.733        0.3634         0.463      11
   9   -1761.7502   1628.946        0.3416        -0.227      11
  10  -1761.81528   1628.906        0.3212        -0.257      11
  11  -1761.83905   1626.179        0.2885        -0.173      10
  12  -1761.75908   1617.518        0.6702         0.193      11
  13  -1761.76355    1622.44         0.385         0.032      11
  14  -1761.74373   1618.966        0.3989         0.157      10
  15  -1761.79837   1620.411        0.4936         0.093      11
  16  -1761.77204   1620.658        0.4236          0.07      10
  17  -1761.83973   1621.351        0.3686         0.069      10
  18    -1761.787   1619.219        0.4056         0.147      10
  19  -1761.83235   1620.866        0.3051         0.075      10
  20  -1761.85657   1620.446        0.3111         0.097      10
  21   -1761.8457     1622.2        0.2732         0.026      11
  22  -1761.83884   1621.736        0.2695         0.014      11
  23   -1761.8608   1624.597        0.2394        -0.096      11
  24  -1761.83965   1622.372        0.2931        -0.016      11
  25  -1761.85958   1620.481        0.2884         0.097      11
  26  -1761.87086   1620.633        0.3403         0.046      11
  27  -1761.85179   1622.091        0.3102         0.033      11
  28  -1761.85639   1622.349        0.2691         0.001      11
  29  -1761.86324   1623.575        0.2155        -0.032      11
  30  -1761.87606   1622.144        0.1851        -0.007      10
  31  -1761.88447   1622.111        0.2178          0.01      10
  32  -1761.88948   1622.584        0.1689         0.024      10
  33  -1761.89051   1621.251        0.1544         0.022      10
  34  -1761.89832   1622.741        0.1396          0.01      10
  35  -1761.88932   1623.111        0.2209        -0.006      10
  36  -1761.90337   1621.979        0.1168         0.014      11
  37  -1761.90446   1622.642        0.0673             0      12
  38  -1761.90675   1622.262        0.0468        -0.002      12
  39  -1761.90695   1622.262        0.0479         0.001      11
  40  -1761.61294   1590.022        0.6151         0.972      10
  41  -1761.83166   1616.465        0.3456         0.211      12
  42  -1761.87885   1620.293        0.2161         0.089      13
  43  -1761.89051   1619.977        0.1581         0.091      10
  44  -1761.89007   1618.343        0.1624         0.127      12
  45   -1761.8856    1617.14        0.1632         0.147      11
  46  -1761.89089   1620.065        0.1411         0.098      12
  47  -1761.88203   1620.022          0.23         0.077      11
  48  -1761.89008   1619.005        0.1822         0.109      11
  49   -1761.8895    1617.59        0.1697         0.155      12
  50  -1761.89058   1619.305        0.1995         0.105      11
  51  -1761.88692   1619.127        0.1671         0.125      11
  52  -1761.89682   1619.354        0.1096          0.11      10
  53  -1761.89881   1620.235        0.1177         0.089      11
  54   -1761.8989   1620.693        0.1302         0.068      11
  55  -1761.89991   1618.419         0.109         0.134      12
  56  -1761.89491   1620.061        0.1319         0.102      10
  57  -1761.90496   1620.773        0.0895         0.053      12
  58  -1761.89379   1619.423        0.1591         0.119      11
  59  -1761.89853   1618.811         0.083         0.119      11
  60  -1761.89642   1620.661        0.1236         0.086      11
  61  -1761.89715   1619.367        0.1463         0.121      10
  62  -1761.90483    1620.61        0.0872         0.051      12
  63  -1761.89821   1619.469        0.1362          0.11      10
  64  -1761.89937   1619.764        0.1223         0.118      11
  65   -1761.9028   1619.768        0.0821         0.134      10
  66  -1761.89793   1622.421        0.1654         0.008      12
  67  -1761.90275   1619.689        0.0884         0.088      12
  68  -1761.90332   1620.758        0.1055         0.062      13
  69   -1761.9057   1619.497        0.0595         0.088      11
  70   -1761.9059   1620.403        0.0594         0.057      12
  71  -1761.90244   1619.918        0.0935         0.128      10
  72  -1761.90586   1620.349        0.0608         0.061      12
  73  -1761.90694   1620.603        0.0636         0.056      13
  74  -1761.90419   1620.383        0.1058         0.096      12
  75  -1761.90626   1620.739        0.0819         0.055      13
  76  -1761.90792   1621.804        0.0539          0.01      13
  77  -1761.90764   1620.121        0.0428         0.081      14
  78  -1761.90821   1620.803        0.0301         0.046      15

VASP's OSZICAR for S242, on the final 3×2×2 k-mesh:
       N       E                     dE             d eps       ncg     rms          rms(c)
DAV:   1    -0.176198986286E+04   -0.17620E+04   -0.14558E+01  7695   0.128E+01    0.316E+00
DAV:   2    -0.176205211985E+04   -0.62257E-01   -0.15052E+00 10140   0.432E+00    0.354E+00
DAV:   3    -0.176205900908E+04   -0.68892E-02   -0.12779E-01 10230   0.132E+00    0.340E+00
DAV:   4    -0.176205594861E+04    0.30605E-02   -0.25718E-02  9990   0.501E-01    0.184E+00
DAV:   5    -0.176205346778E+04    0.24808E-02   -0.64326E-02  9345   0.712E-01    0.898E-01
DAV:   6    -0.176205361461E+04   -0.14683E-03   -0.14837E-02  9600   0.353E-01    0.350E-01
DAV:   7    -0.176205365301E+04   -0.38399E-04   -0.12655E-03  9540   0.962E-02    0.210E-01
DAV:   8    -0.176205366500E+04   -0.11997E-04   -0.15407E-04  7455   0.467E-02
   1 F= -.17620537E+04 E0= -.17620533E+04  d E =-.676197E-03

S243, as DFT relaxed it:
P1; a 7.438, b 10.570, c 15.865, α 77.4, β 85.4, γ 89.5
Ca 0.355 0.204 0.871
Ca 0.189 0.928 0.749
Ca 0.801 0.151 0.011
Sm 0.527 0.589 0.753
Sm 0.010 0.548 0.860
Sm 0.168 0.850 0.009
Sm 0.650 0.804 0.156
Sm 0.061 0.631 0.611
Sm 0.586 0.689 0.452
Sm 0.872 0.242 0.754
Sm 0.486 0.502 0.003
Sm 0.974 0.444 0.174
Sm 0.363 0.278 0.613
Sm 0.930 0.318 0.465
Sm 0.670 0.890 0.871
Sm 0.286 0.090 0.150
Sm 0.749 0.976 0.612
Sm 0.799 0.052 0.296
Po 0.778 0.565 0.311
Po 0.832 0.661 0.018
Po 0.716 0.463 0.600
Po 0.938 0.851 0.457
Po 0.138 0.223 0.309
Po 0.144 0.327 0.015
Po 0.307 0.621 0.161
Po 0.250 0.511 0.458
Po 0.426 0.897 0.309
Po 0.617 0.284 0.164
Po 0.390 0.817 0.597
Po 0.573 0.172 0.454
P 0.858 0.752 0.741
P 0.200 0.422 0.740
P 0.960 0.960 0.149
P 0.043 0.144 0.613
P 0.997 0.037 0.880
P 0.543 0.089 0.740
P 0.682 0.387 0.875
P 0.484 0.989 0.017
P 0.343 0.710 0.879
Ca has 6 Po/P at 2.87–3.26 Å; Sm has 6 Po/P at 2.78–3.41 Å.

The relaxation of S243 on the coarser k-mesh, printed by the script:
step    energy/eV  volume/Å³  force/(eV/Å)  pressure/GPa  cycles
   1  -1317.92291   1096.989        1.3486         8.038      11
   2  -1318.48118   1119.074          1.43         6.722      14
   3  -1319.70218   1141.629        1.2224         5.017      11
   4  -1320.49894   1154.611        1.0703         3.661      11
   5  -1321.05327   1166.037         0.845          2.77      13
   6  -1321.35662   1177.933        0.5687         2.048      12
   7  -1321.65096   1193.577        0.4416         1.071      11
   8  -1321.68672   1208.602        0.4516          0.22      11
   9  -1321.70126   1221.493        0.3818         -0.37      11
  10  -1321.67768   1216.686        0.4839        -0.157      10
  11  -1321.68457   1210.746        0.4742          0.05      10
  12  -1321.64209   1208.261        0.4413         0.294      11
  13  -1321.71309     1214.1         0.295         0.065      11
  14  -1321.72356    1207.34        0.3089         0.242      10
  15  -1321.76693   1212.879         0.218        -0.005      11
  16  -1321.68397   1215.814        0.4857        -0.099      10
  17  -1321.76793   1213.031         0.264          0.07      11
  18  -1321.72128   1211.534        0.3131         0.079      10
  19  -1321.76585   1213.031        0.2608         0.059       9
  20  -1321.61256   1237.435        0.3856        -0.754      13
  21  -1321.76132   1213.307        0.3434        -0.016      11
  22  -1321.67494    1212.75        0.4348         0.045      11
  23  -1321.66073   1215.047        0.7063         -0.11      10
  24  -1321.73589   1211.542        0.4749         0.024      10
  25  -1321.72676   1210.895        0.3782         0.136      11
  26  -1321.70325    1218.11        0.4193        -0.213      11
  27  -1321.67976    1211.19        0.6406        -0.016      12
  28  -1321.71837    1210.08        0.5089         0.199      11
  29  -1321.66259   1218.358        0.6358        -0.287      11
  30  -1321.69765   1211.672        0.3978         0.007      10
  31   -1321.7441   1211.574        0.3177         0.102      10
  32  -1321.74165   1215.215        0.2707        -0.141      10
  33  -1321.74607   1211.871        0.3463         0.059      11
  34  -1321.76195   1212.074        0.3179         0.004      11
  35  -1321.73273    1215.03        0.3536        -0.069      11
  36  -1321.71272   1211.548        0.4142         0.052      10
  37  -1321.73489   1211.872        0.3024         0.017      10
  38  -1321.77654   1215.224        0.2022        -0.098      11
  39  -1321.77586   1210.407        0.2142         0.108      11
  40    -1321.789    1212.37        0.1577         0.056      11
  41  -1321.78697   1213.547        0.1462         0.001      10
  42  -1321.79343   1212.441        0.0864          0.06      10
  43  -1321.79076   1214.469        0.1182        -0.056      11
  44  -1321.79586    1213.41        0.0794        -0.047      11
  45  -1321.79443   1212.273        0.1015         0.049      11
  46  -1321.79709   1212.265        0.0576         0.034      12
  47  -1321.79714   1212.533        0.0641         0.036      12
  48   -1321.7984   1212.939        0.0312         0.072      11
  49  -1321.79775   1214.509         0.049        -0.044      12
  50  -1321.79881   1213.551        0.0148        -0.027      15

VASP's OSZICAR for S243, on the final 5×4×2 k-mesh:
       N       E                     dE             d eps       ncg     rms          rms(c)
DAV:   1    -0.132176564244E+04   -0.13218E+04   -0.10984E+01 15528   0.131E+01    0.277E+00
DAV:   2    -0.132181225328E+04   -0.46611E-01   -0.11661E+00 20520   0.417E+00    0.300E+00
DAV:   3    -0.132181258507E+04   -0.33179E-03   -0.11583E-01 21288   0.130E+00    0.283E+00
DAV:   4    -0.132180573823E+04    0.68468E-02   -0.25647E-02 19044   0.563E-01    0.116E+00
DAV:   5    -0.132180430228E+04    0.14360E-02   -0.45257E-02 19056   0.593E-01    0.521E-01
DAV:   6    -0.132180476271E+04   -0.46043E-03   -0.99386E-03 19068   0.285E-01    0.280E-01
DAV:   7    -0.132180480325E+04   -0.40544E-04   -0.71048E-04 18708   0.839E-02    0.250E-01
DAV:   8    -0.132180479684E+04    0.64131E-05   -0.46729E-04 19176   0.855E-02    0.185E-02
DAV:   9    -0.132180479961E+04   -0.27670E-05   -0.10593E-04 12876   0.330E-02
   1 F= -.13218048E+04 E0= -.13218035E+04  d E =-.259442E-02

S244, as DFT relaxed it:
P1; a 7.466, b 9.779, c 23.022, α 90.3, β 90.2, γ 105.3
Ca 0.782 0.591 0.733
Ca 0.226 0.413 0.761
Ca 0.795 0.603 0.243
Ca 0.191 0.408 0.279
Sm 0.640 0.658 0.557
Sm 0.382 0.336 0.935
Sm 0.912 0.057 0.672
Sm 0.908 0.533 0.897
Sm 0.380 0.800 0.701
Sm 0.503 0.745 0.860
Sm 0.776 0.126 0.980
Sm 0.057 0.936 0.826
Sm 0.073 0.460 0.594
Sm 0.541 0.282 0.624
Sm 0.650 0.664 0.050
Sm 0.370 0.338 0.437
Sm 0.904 0.054 0.176
Sm 0.905 0.518 0.402
Sm 0.363 0.828 0.215
Sm 0.501 0.745 0.367
Sm 0.798 0.140 0.475
Sm 0.044 0.974 0.339
Sm 0.043 0.456 0.091
Sm 0.535 0.264 0.124
Po 0.156 0.170 0.554
Po 0.278 0.617 0.980
Po 0.564 0.966 0.586
Po 0.415 0.029 0.910
Po 0.017 0.766 0.624
Po 0.987 0.242 0.866
Po 0.321 0.115 0.735
Po 0.871 0.831 0.947
Po 0.147 0.173 0.052
Po 0.278 0.625 0.482
Po 0.552 0.956 0.089
Po 0.426 0.039 0.409
Po 0.010 0.765 0.125
Po 0.307 0.131 0.237
Po 0.424 0.540 0.163
Po 0.867 0.827 0.451
P 0.570 0.480 0.841
P 0.719 0.873 0.764
P 0.871 0.330 0.689
P 0.723 0.401 0.516
P 0.147 0.678 0.802
P 0.433 0.537 0.656
P 0.568 0.483 0.343
P 0.715 0.883 0.267
P 0.859 0.329 0.189
P 0.713 0.397 0.014
P 0.017 0.258 0.381
P 0.143 0.693 0.308
Ca has 6 Po/P at 2.89–3.33 Å; Sm has 6 Po/P at 2.75–3.41 Å.

The relaxation of S244 on the coarser k-mesh, printed by the script:
step    energy/eV  volume/Å³  force/(eV/Å)  pressure/GPa  cycles
   1  -1756.91575   1479.333        1.4875         7.112      10
   2  -1757.46185   1509.102        1.5724         5.903      13
   3  -1759.01767   1550.228        1.3623         3.754      18
   4  -1759.85447   1561.257         1.133         2.979      12
   5  -1760.46683   1576.043        0.8254         2.105      11
   6  -1760.85314    1586.77        1.1557         1.296      11
   7  -1760.87744   1602.882        0.6321         0.618      12
   8  -1761.11077   1616.448        0.4452          0.18      11
   9  -1761.20926   1625.207        0.3412        -0.141      10
  10  -1761.15971   1631.212        0.4241        -0.272      11
  11  -1761.08177    1621.98        0.6194        -0.001      11
  12  -1760.94523   1620.809        0.8168          0.04      12
  13  -1761.10856   1618.538        0.5301         0.088      11
  14  -1761.14091   1619.194        0.5535         0.133      11
  15  -1761.20934   1625.207        0.3423        -0.127      11
  16  -1761.00854   1595.155        0.6849         0.722      11
  17  -1761.04396   1615.592        1.1094         0.165      13
  18  -1761.11908   1625.552         0.643         -0.09      11
  19  -1761.11493    1626.21        1.1275        -0.184      11
  20  -1760.97659   1616.653        1.0243         0.148      10
  21  -1760.94114   1616.925        1.1492         0.167      12
  22  -1761.04552   1619.205        0.7322         0.161      12
  23  -1761.00367   1624.419        1.1516          0.01      10
  24   -1760.9859   1618.409        0.6135         0.126      10
  25  -1761.03841   1625.801        0.5382        -0.109      12
  26  -1761.03783   1616.448        0.7029         0.174      11
  27  -1761.17017   1618.594        0.5308         0.171      12
  28  -1761.18324   1623.553        0.4698        -0.086      12
  29  -1761.10392   1619.233        0.4545         0.144      10
  30  -1761.17898   1622.601        0.3908        -0.015      12
  31  -1761.20934   1625.207        0.3423         -0.13      11
  32  -1761.01192   1595.293        0.6801         0.719      11
  33  -1761.04152   1615.429        1.1321         0.171      13
  34  -1761.12216   1625.416        0.6347        -0.085      12
  35  -1761.11108   1626.234        1.1215         -0.18      10
  36  -1760.96352   1617.007         1.113         0.139      10
  37  -1760.93159   1616.447        1.1063         0.177      12
  38  -1761.07384   1619.353        0.7033         0.179      10
  39  -1761.00288   1624.733        1.1658        -0.014      11
  40  -1760.92494   1618.165         0.687         0.138      10
  41  -1761.02646   1625.777        0.5856        -0.097      13
  42  -1761.02734   1616.223        0.7024         0.185      11
  43  -1761.20768   1619.271        0.5389         0.121      12
  44  -1761.20984   1620.948        0.4952         0.055      11
  45  -1761.21743   1621.729        0.3376         0.004      10
  46  -1761.15868   1624.225        0.4151        -0.081      10
  47  -1761.16407   1623.737        0.5274        -0.031      11
  48  -1761.07615   1615.101        0.5718         0.209      11
  49  -1761.19506   1622.227        0.4228         -0.02      10
  50  -1761.07672   1629.673        0.5337        -0.133      11
  51  -1761.14882   1619.306        0.4512         0.061      10
  52  -1761.16808   1617.616        0.5201         0.157      10
  53  -1761.15497    1629.25         0.508        -0.225      10
  54  -1761.23202   1617.523        0.2715          0.16      10
  55  -1761.19126   1623.125        0.3937        -0.018      11
  56  -1761.21932   1625.577        0.3438        -0.177      11
  57  -1761.22832   1618.822        0.4131         0.131      11
  58  -1761.20822   1629.406        0.3405         -0.26      11
  59  -1761.21652   1619.792        0.4198         0.056      10
  60  -1761.26807   1623.024        0.1698        -0.058      11
  61  -1761.25896   1624.055           0.2        -0.062      11
  62  -1761.27285   1618.132        0.2054          0.13      10
  63  -1761.27411   1623.748        0.2093        -0.056      12
  64  -1761.27578   1621.382        0.1972         0.014      14
  65  -1761.28714   1620.896        0.1471          0.04      10
  66  -1761.28709   1622.837        0.1266        -0.052      12
  67  -1761.29032   1620.466        0.1509         0.066      10
  68  -1761.28351   1621.418        0.1681        -0.002      11
  69  -1761.29585   1621.977        0.0695        -0.013      11
  70  -1761.29634   1621.606        0.0825          0.01      12
  71  -1761.29867   1621.404        0.0541         0.086      11

VASP's OSZICAR for S244, on the final 5×4×2 k-mesh:
       N       E                     dE             d eps       ncg     rms          rms(c)
DAV:   1    -0.176128061288E+04   -0.17613E+04   -0.14882E+01 20064   0.121E+01    0.334E+00
DAV:   2    -0.176132800310E+04   -0.47390E-01   -0.16130E+00 27600   0.429E+00    0.363E+00
DAV:   3    -0.176132733879E+04    0.66431E-03   -0.12043E-01 27612   0.107E+00    0.338E+00
DAV:   4    -0.176131086160E+04    0.16477E-01   -0.79234E-02 23988   0.837E-01    0.104E+00
DAV:   5    -0.176131077605E+04    0.85554E-04   -0.66613E-02 26460   0.518E-01    0.514E-01
DAV:   6    -0.176131015505E+04    0.62101E-03   -0.68139E-03 25140   0.223E-01    0.410E-01
DAV:   7    -0.176131009882E+04    0.56223E-04   -0.89978E-04 24852   0.899E-02    0.375E-01
DAV:   8    -0.176130947598E+04    0.62284E-03   -0.30734E-03 24528   0.175E-01    0.396E-02
DAV:   9    -0.176130951833E+04   -0.42346E-04   -0.58006E-04 20424   0.601E-02    0.293E-02
DAV:  10    -0.176130952095E+04   -0.26239E-05   -0.37034E-05 13824   0.227E-02
   1 F= -.17613095E+04 E0= -.17613086E+04  d E =-.184073E-02
